# A shear to the peak of the stress for S46: FrMnCl3

Its self-consistent runs, the preliminary ones and those for corrections included. Energies and band edges depend on the cutoff and k-points, and different programs and functionals share no zero. A gap that is reported also takes in k-points off these meshes
| Program | Functional | Cutoff (eV) | Cell | Å³/atom | k-points | Energy (eV) | Band edges on its mesh (eV) | Pressure (GPa) | Largest force (eV/Å) |
| --- | --- | --- | --- | --- | --- | --- | --- | --- | --- |
| Our DFT code | r2scan+rvv10 (spin) | 500 | Fr4Mn4Cl12 | 28.669 | 10 | −87529.05196 | 4.7713 8.2784 | −0.316 | 0.1495 |
| Our DFT code | r2scan+rvv10 (spin) | 500 | Fr4Mn4Cl12 | 28.342 | 10 | −87529.09012 | 4.8934 8.3800 | −0.000 | 0.0007 |
| Our DFT code | r2scan+rvv10 (spin) | 500 | Fr4Mn4Cl12 | 28.342 | 38 | −87529.09020 | 4.8963 8.3585 | −0.000 | 0.0007 |
| Our DFT code | r2scan+rvv10 (spin) | 500 | Fr4Mn4Cl12 | 28.342 | 19 | −87529.08809 | 4.9019 8.3800 | 0.004 | 0.0013 |
| Our DFT code | r2scan+rvv10 (spin) | 500 | Fr4Mn4Cl12 | 28.625 | 19 | −87529.07879 | 4.7843 8.3049 | −0.225 | 0.0008 |
| Our DFT code | r2scan+rvv10 (spin) | 500 | Fr4Mn4Cl12 | 28.625 | 19 | −87529.08224 | 4.8025 8.2800 | −0.175 | 0.0011 |
| Our DFT code | r2scan+rvv10 (spin) | 500 | Fr4Mn4Cl12 | 28.625 | 19 | −87529.08223 | 4.8025 8.2807 | −0.175 | 0.0006 |
| Our DFT code | r2scan+rvv10 (spin) | 500 | Fr4Mn4Cl12 | 28.342 | 19 | −87529.08678 | 4.9039 8.3801 | 0.007 | 0.0019 |
| Our DFT code | r2scan+rvv10 (spin) | 500 | Fr4Mn4Cl12 | 28.342 | 19 | −87529.08619 | 4.9080 8.3805 | 0.006 | 0.0015 |
| Our DFT code | r2scan+rvv10 (spin) | 500 | Fr4Mn4Cl12 | 28.348 | 19 | −87529.08809 | 4.8990 8.3777 | −0.003 | 0.0017 |
| Our DFT code | r2scan+rvv10 (spin) | 500 | Fr4Mn4Cl12 | 28.366 | 19 | −87529.05683 | 4.9091 8.3724 | 0.044 | 0.0007 |
| Our DFT code | r2scan+rvv10 (spin) | 500 | Fr4Mn4Cl12 | 28.402 | 19 | −87529.05718 | 4.8939 8.3640 | 0.013 | 0.0011 |
| Our DFT code | r2scan+rvv10 (spin) | 500 | Fr4Mn4Cl12 | 28.415 | 19 | −87529.05720 | 4.8885 8.3595 | 0.004 | 0.0007 |
| Our DFT code | r2scan+rvv10 (spin) | 500 | Fr4Mn4Cl12 | 28.422 | 19 | −87529.05720 | 4.8845 8.3561 | −0.005 | 0.0019 |
| Our DFT code | r2scan+rvv10 (spin) | 500 | Fr4Mn4Cl12 | 28.417 | 19 | −87529.05720 | 4.8871 8.3582 | 0.001 | 0.0006 |
| Our DFT code | r2scan+rvv10 (spin) | 500 | Fr4Mn4Cl12 | 28.510 | 19 | −87528.95673 | 4.8746 8.3302 | 0.104 | 0.0002 |
| Our DFT code | r2scan+rvv10 (spin) | 500 | Fr4Mn4Cl12 | 28.594 | 19 | −87528.95845 | 4.8398 8.3077 | 0.036 | 0.0024 |
| Our DFT code | r2scan+rvv10 (spin) | 500 | Fr4Mn4Cl12 | 28.635 | 19 | −87528.95867 | 4.8228 8.2941 | 0.007 | 0.0017 |
| Our DFT code | r2scan+rvv10 (spin) | 500 | Fr4Mn4Cl12 | 28.646 | 19 | −87528.95865 | 4.8175 8.2898 | −0.001 | 0.0008 |
| Our DFT code | r2scan+rvv10 (spin) | 500 | Fr4Mn4Cl12 | 28.876 | 19 | −87528.79224 | 4.7527 8.2161 | 0.089 | 0.0010 |
| Our DFT code | r2scan+rvv10 (spin) | 500 | Fr4Mn4Cl12 | 28.988 | 19 | −87528.79395 | 4.7095 8.1822 | 0.011 | 0.0012 |
| Our DFT code | r2scan+rvv10 (spin) | 500 | Fr4Mn4Cl12 | 29.004 | 19 | −87528.79406 | 4.7031 8.1772 | 0.001 | 0.0010 |
| Our DFT code | r2scan+rvv10 (spin) | 500 | Fr4Mn4Cl12 | 29.365 | 19 | −87528.56273 | 4.5985 8.0580 | 0.077 | 0.0016 |
| Our DFT code | r2scan+rvv10 (spin) | 500 | Fr4Mn4Cl12 | 29.504 | 19 | −87528.56430 | 4.5510 8.0154 | −0.001 | 0.0021 |
| Our DFT code | r2scan+rvv10 (spin) | 500 | Fr4Mn4Cl12 | 29.513 | 19 | −87528.56392 | 4.5464 8.0116 | −0.003 | 0.0010 |
| Our DFT code | r2scan+rvv10 (spin) | 500 | Fr4Mn4Cl12 | 30.028 | 19 | −87528.27865 | 4.3928 7.8418 | 0.060 | 0.0001 |
| Our DFT code | r2scan+rvv10 (spin) | 500 | Fr4Mn4Cl12 | 30.204 | 19 | −87528.27796 | 4.3422 7.7864 | 0.035 | 0.0004 |
| Our DFT code | r2scan+rvv10 (spin) | 500 | Fr4Mn4Cl12 | 30.296 | 19 | −87528.27687 | 4.3115 7.7586 | 0.005 | 0.0011 |
| Our DFT code | r2scan+rvv10 (spin) | 500 | Fr4Mn4Cl12 | 31.081 | 19 | −87528.00897 | 4.0505 7.5181 | 0.072 | 0.0005 |
| Our DFT code | r2scan+rvv10 (spin) | 500 | Fr4Mn4Cl12 | 31.525 | 19 | −87528.02225 | 3.9145 7.3817 | 0.041 | 0.0007 |
| Our DFT code | r2scan+rvv10 (spin) | 500 | Fr4Mn4Cl12 | 31.735 | 19 | −87528.02072 | 3.8538 7.3194 | 0.012 | 0.0003 |
| Our DFT code | r2scan+rvv10 (spin) | 500 | Fr4Mn4Cl12 | 31.728 | 19 | −87528.02184 | 3.8527 7.3228 | 0.002 | 0.0025 |
| Our DFT code | r2scan+rvv10 (spin) | 500 | Fr4Mn4Cl12 | 29.905 | 19 | −87528.42380 | 4.4312 7.8840 | −0.011 | 0.0005 |
| Our DFT code | r2scan+rvv10 (spin) | 500 | Fr4Mn4Cl12 | 29.865 | 19 | −87528.42574 | 4.4396 7.8980 | −0.006 | 0.0019 |
| Our DFT code | r2scan+rvv10 (spin) | 500 | Fr4Mn4Cl12 | 30.688 | 19 | −87528.13515 | 4.1833 7.6364 | 0.038 | 0.0001 |
| Our DFT code | r2scan+rvv10 (spin) | 500 | Fr4Mn4Cl12 | 30.911 | 19 | −87528.13345 | 4.1129 7.5688 | 0.015 | 0.0013 |
| Our DFT code | r2scan+rvv10 (spin) | 500 | Fr4Mn4Cl12 | 31.015 | 19 | −87528.13139 | 4.0800 7.5365 | 0.001 | 0.0018 |
| Our DFT code | r2scan+rvv10 (spin) | 500 | Fr4Mn4Cl12 | 30.658 | 19 | −87528.20059 | 4.1959 7.6468 | −0.001 | 0.0007 |
| Our DFT code | r2scan+rvv10 (spin) | 500 | Fr4Mn4Cl12 | 30.637 | 19 | −87528.20147 | 4.1995 7.6529 | −0.002 | 0.0019 |
